# Searches of neighbouring compositions: LuGa2W3

DFT here is VASP in r²SCAN+rVV10. “The potential” is a learned interatomic potential.

Ga5W2, as DFT relaxed it:
C2/c; a 12.221, b 4.832, c 9.285, α 90.0, β 123.2, γ 90.0
Ga 8f 0.045 0.244 0.098
Ga 8f 0.780 0.004 0.021
Ga 4e 0.000 0.297 0.750
W 8f 0.188 0.743 0.209
Ga has 2 to 6 neighbours at 2.45–2.84 Å; W has 11 neighbours at 2.54–2.84 Å.

The relaxation of Ga5W2 on the coarser k-mesh, printed by the script:
step   energy/eV  volume/Å³  force/(eV/Å)  pressure/GPa  cycles
   1  -322.15156    232.108        0.2173        -1.278      17
   2  -322.18344    230.496         0.061         1.311      28
   3  -322.17841     232.24        0.0841        -1.246      17
   4  -322.18924    231.011        0.0294        -2.651      14
   5  -322.08467    224.679        0.3265         2.497      14
   6   -322.1923    228.903        0.0704         0.146      12
   7  -322.19516     229.28        0.0294         0.923      14
   8  -322.11898    233.683        0.2835        -1.669      37
   9  -322.19486    230.073        0.0182        -0.331      12
  10  -322.19587    229.763        0.0101         -0.23      26
  11   -322.1958    229.453        0.0148         0.011      23

VASP's OSZICAR for Ga5W2, on the final 8×6×5 k-mesh:
       N       E                     dE             d eps       ncg     rms          rms(c)
DAV:   1    -0.322312832358E+03   -0.32231E+03   -0.70592E+00 36024   0.213E+01    0.775E+01
DAV:   2    -0.322176643263E+03    0.13619E+00   -0.12199E+00 39232   0.130E+01    0.421E+01
DAV:   3    -0.322212716259E+03   -0.36073E-01   -0.47490E-01 39000   0.801E+00    0.117E+01
DAV:   4    -0.322207363399E+03    0.53529E-02   -0.14578E-01 37712   0.443E+00    0.323E+00
DAV:   5    -0.322205480109E+03    0.18833E-02   -0.95462E-02 38248   0.278E+00    0.205E+00
DAV:   6    -0.322202563920E+03    0.29162E-02   -0.24476E-02 40848   0.145E+00    0.117E+00
DAV:   7    -0.322203542223E+03   -0.97830E-03   -0.48681E-03 47536   0.383E-01    0.159E+00
DAV:   8    -0.322202851877E+03    0.69035E-03   -0.13639E-03 35392   0.652E-01    0.125E+00
DAV:   9    -0.322202278336E+03    0.57354E-03   -0.10438E-03 34968   0.372E-01    0.581E-01
DAV:  10    -0.322202449002E+03   -0.17067E-03   -0.14000E-04 34264   0.145E-01    0.632E-01
DAV:  11    -0.322202422426E+03    0.26576E-04   -0.10172E-05 22336   0.628E-02    0.577E-01
DAV:  12    -0.322202237510E+03    0.18492E-03   -0.24064E-04 37088   0.295E-01    0.523E-02
DAV:  13    -0.322202284505E+03   -0.46995E-04   -0.59386E-05 31768   0.591E-02    0.738E-02
DAV:  14    -0.322202283404E+03    0.11013E-05   -0.26625E-06 17280   0.111E-02
   1 F= -.32220228E+03 E0= -.32219314E+03  d E =-.182943E-01

LuGa2W, as DFT relaxed it:
P21/m; a 6.949, b 4.300, c 9.757, α 90.0, β 100.3, γ 90.0
Lu 2e 0.695 0.250 0.782
Lu 2e 0.196 0.250 0.783
Ga 2e 0.582 0.250 0.314
Ga 2e 0.469 0.250 0.056
Ga 2e 0.075 0.250 0.314
Ga 2e 0.061 0.250 0.056
W 2e 0.378 0.250 0.513
W 2e 0.879 0.250 0.514
Lu has 12 or 14 neighbours at 2.90–3.57 Å; Ga has 9 neighbours at 2.49–3.36 Å; W has 12 neighbours at 2.57–3.57 Å.

The relaxation of LuGa2W on the coarser k-mesh, printed by the script:
step   energy/eV  volume/Å³  force/(eV/Å)  pressure/GPa  cycles
   1  -456.27619     288.91        0.2785        -2.263      33
   2   -456.3105    285.652        0.2614         1.312      19
   3  -456.33685    286.496        0.0237         0.073      16
   4  -456.33777    286.884        0.0144        -3.355      19
   5    -456.337    286.487         0.071         1.042      20
   6  -456.33735    286.533         0.015        -0.955      22
   7  -456.33736     286.48        0.0111         1.425      20
   8  -456.33728    286.512        0.0018        -0.297      25
   9  -456.33772    286.502        0.0185        -4.588      40
  10  -456.32848     285.41        0.0809         0.612      17
  11  -456.33461    285.593        0.0261         0.571      18
  12   -456.3529    286.884         0.189        -0.028      18
  13  -456.35665    286.832        0.0183         0.049      19

VASP's OSZICAR for LuGa2W, on the final 8×5×4 k-mesh:
       N       E                     dE             d eps       ncg     rms          rms(c)
DAV:   1    -0.456403604214E+03   -0.45640E+03   -0.72172E+00 26370   0.151E+01    0.756E+01
DAV:   2    -0.456317792404E+03    0.85812E-01   -0.99315E-01 29055   0.681E+00    0.448E+01
DAV:   3    -0.456398255681E+03   -0.80463E-01   -0.41204E-01 28785   0.451E+00    0.619E+00
DAV:   4    -0.456350960169E+03    0.47296E-01   -0.24034E-01 29655   0.247E+00    0.428E+00
DAV:   5    -0.456355151919E+03   -0.41917E-02   -0.60864E-02 26715   0.224E+00    0.242E+00
DAV:   6    -0.456351225350E+03    0.39266E-02   -0.30821E-02 29010   0.132E+00    0.629E-01
DAV:   7    -0.456351118000E+03    0.10735E-03   -0.71641E-03 24780   0.344E-01    0.588E-01
DAV:   8    -0.456351133079E+03   -0.15079E-04   -0.19752E-03 31170   0.237E-01    0.165E-01
DAV:   9    -0.456351188187E+03   -0.55108E-04   -0.38277E-04 30300   0.292E-01    0.135E-01
DAV:  10    -0.456351143210E+03    0.44977E-04   -0.89544E-05 28080   0.131E-01    0.124E-01
DAV:  11    -0.456351191634E+03   -0.48424E-04   -0.34450E-05 24045   0.649E-02    0.132E-01
DAV:  12    -0.456351168510E+03    0.23124E-04   -0.78088E-06 17550   0.157E-02    0.531E-02
DAV:  13    -0.456351163796E+03    0.47136E-05   -0.19395E-06 14055   0.256E-02
   1 F= -.45635116E+03 E0= -.45634352E+03  d E =-.152918E-01

GaW, as DFT relaxed it:
P4mm; a 3.315, b 3.315, c 16.608, α 90.0, β 90.0, γ 90.0
Ga 1a 0.000 0.000 0.753
Ga 1b 0.500 0.500 0.834
Ga 1b 0.500 0.500 0.497
Ga 1a 0.000 0.000 0.084
Ga 1b 0.500 0.500 0.165
Ga 1a 0.000 0.000 0.248
W 1b 0.500 0.500 0.006
W 1a 0.000 0.000 0.582
W 1b 0.500 0.500 0.662
W 1a 0.000 0.000 0.921
W 1b 0.500 0.500 0.327
W 1a 0.000 0.000 0.415
Ga has 10 neighbours at 2.66–2.85 Å; W has 9 or 10 neighbours at 2.66–2.85 Å.

The relaxation of GaW on the coarser k-mesh, printed by the script:
step   energy/eV  volume/Å³  force/(eV/Å)  pressure/GPa  cycles
   1  -383.86634    184.075        0.4368        -2.117      22
   2  -383.89142    182.199        0.0875         0.315      14
   3  -383.89169    182.431        0.0079         1.462      14
   4  -383.47067    189.833        1.5813        -7.652      26
   5  -383.88826    183.078        0.1508        -0.934      18
   6  -383.89112     182.75        0.0627        -0.538      34
   7  -383.89122    182.645        0.0355        -0.276      21
   8  -383.89142    182.532        0.0038        -0.194      30
   9  -383.89156    182.423        0.0235         0.248      18
  10  -383.89167     182.49        0.0106        -0.959      34
  11  -383.88313    181.164        0.2259          1.53      15
  12  -383.89126    182.086        0.0627         0.768      18
  13  -383.89165     182.28        0.0272          1.79      15
  14  -383.86526    184.799        0.2944        -2.764      19
  15  -383.88911    183.171        0.0746        -1.031      17
  16  -383.89112    182.825        0.0307        -0.571      25
  17  -383.89163    182.432        0.0175        -0.042      25
  18  -383.88037    182.432        0.2747         0.052      49
  19  -383.88418    182.476         0.032        -0.069      26
  20  -383.88413    182.425        0.0046         0.998      21
  21   -383.8835    182.549        0.1158         0.039      27
  22  -383.88424    182.488        0.0018         0.036      33

VASP's OSZICAR for GaW, on the final 10×10×2 k-mesh:
       N       E                     dE             d eps       ncg     rms          rms(c)
DAV:   1    -0.404142083798E+03   -0.40414E+03   -0.37985E+01 13380   0.543E+01    0.534E+01
DAV:   2    -0.670025419555E+03   -0.26588E+03   -0.19541E+03 13300   0.101E+02    0.123E+02
DAV:   3    -0.380322815321E+03    0.28970E+03   -0.27533E+02 13912   0.137E+02    0.499E+01
DAV:   4    -0.384219938287E+03   -0.38971E+01   -0.11952E+02 11184   0.309E+01    0.662E+01
DAV:   5    -0.388643103314E+03   -0.44232E+01   -0.11251E+01 11776   0.109E+01    0.783E+01
DAV:   6    -0.388759600754E+03   -0.11650E+00   -0.14459E+00 13216   0.621E+00    0.867E+01
DAV:   7    -0.395255538184E+03   -0.64959E+01   -0.17198E+01 13016   0.166E+01    0.504E+01
DAV:   8    -0.391360504952E+03    0.38950E+01   -0.34170E+01 12816   0.265E+01    0.296E+01
DAV:   9    -0.386573793085E+03    0.47867E+01   -0.13315E+01 13464   0.149E+01    0.268E+01
DAV:  10    -0.387020555828E+03   -0.44676E+00   -0.15305E+00 10384   0.365E+00    0.277E+01
DAV:  11    -0.386915344126E+03    0.10521E+00   -0.10192E-01 14248   0.123E+00    0.276E+01
DAV:  12    -0.387239200661E+03   -0.32386E+00   -0.12767E-01 11456   0.176E+00    0.277E+01
DAV:  13    -0.387286069042E+03   -0.46868E-01   -0.45531E-01 11304   0.441E+00    0.296E+01
DAV:  14    -0.387200452566E+03    0.85616E-01   -0.16727E+00 11448   0.733E+00    0.382E+01
DAV:  15    -0.385969081082E+03    0.12314E+01   -0.85921E-01 10524   0.505E+00    0.290E+01
DAV:  16    -0.385415314316E+03    0.55377E+00   -0.21334E-01 11576   0.214E+00    0.266E+01
DAV:  17    -0.385142467702E+03    0.27285E+00   -0.11991E-01 12072   0.221E+00    0.270E+01
DAV:  18    -0.384838742984E+03    0.30372E+00   -0.79055E-02 11952   0.114E+00    0.249E+01
DAV:  19    -0.384629592363E+03    0.20915E+00   -0.67439E-02 11800   0.123E+00    0.214E+01
DAV:  20    -0.384341724765E+03    0.28787E+00   -0.10755E-01 11736   0.167E+00    0.176E+01
DAV:  21    -0.383999217548E+03    0.34251E+00   -0.38799E-01 11056   0.394E+00    0.131E+01
DAV:  22    -0.384030592307E+03   -0.31375E-01   -0.57280E-02 10928   0.117E+00    0.134E+01
DAV:  23    -0.384056550346E+03   -0.25958E-01   -0.71722E-03 13336   0.611E-01    0.136E+01
DAV:  24    -0.384027763363E+03    0.28787E-01   -0.70533E-03 11800   0.569E-01    0.127E+01
DAV:  25    -0.384008374536E+03    0.19389E-01   -0.35078E-03 12408   0.464E-01    0.122E+01
DAV:  26    -0.383905199357E+03    0.10318E+00   -0.22347E-01 12072   0.336E+00    0.609E+00
DAV:  27    -0.383909216924E+03   -0.40176E-02   -0.47212E-02 11888   0.869E-01    0.538E+00
DAV:  28    -0.383908834427E+03    0.38250E-03   -0.30814E-03 12224   0.373E-01    0.552E+00
DAV:  29    -0.383908801171E+03    0.33256E-04   -0.47842E-04 13400   0.129E-01    0.570E+00
DAV:  30    -0.383908383668E+03    0.41750E-03   -0.26761E-04 12304   0.104E-01    0.584E+00
DAV:  31    -0.383906451464E+03    0.19322E-02   -0.75010E-04 11324   0.258E-01    0.525E+00
DAV:  32    -0.383904043766E+03    0.24077E-02   -0.64519E-03 11432   0.716E-01    0.383E+00
DAV:  33    -0.383903331983E+03    0.71178E-03   -0.15984E-03 14376   0.195E-01    0.347E+00
DAV:  34    -0.383902963141E+03    0.36884E-03   -0.23909E-04 11128   0.922E-02    0.329E+00
DAV:  35    -0.383901162665E+03    0.18005E-02   -0.59971E-04 11440   0.187E-01    0.303E+00
DAV:  36    -0.383900661855E+03    0.50081E-03   -0.37337E-04 11840   0.872E-02    0.268E+00
DAV:  37    -0.383899868350E+03    0.79351E-03   -0.31171E-04 11928   0.123E-01    0.235E+00
DAV:  38    -0.383899415869E+03    0.45248E-03   -0.64606E-04 11620   0.204E-01    0.181E+00
DAV:  39    -0.383899003646E+03    0.41222E-03   -0.48113E-04 12016   0.168E-01    0.126E+00
DAV:  40    -0.383898728928E+03    0.27472E-03   -0.27569E-04 11736   0.105E-01    0.976E-01
DAV:  41    -0.383898643176E+03    0.85752E-04   -0.83620E-05 11960   0.456E-02    0.818E-01
DAV:  42    -0.383898531059E+03    0.11212E-03   -0.42057E-05 10576   0.518E-02    0.650E-01
DAV:  43    -0.383898339128E+03    0.19193E-03   -0.15677E-04 11088   0.971E-02    0.342E-01
DAV:  44    -0.383898230029E+03    0.10910E-03   -0.13417E-04 10472   0.797E-02    0.210E-01
DAV:  45    -0.383898226323E+03    0.37060E-05   -0.41257E-05 10968   0.336E-02    0.140E-01
DAV:  46    -0.383898221702E+03    0.46218E-05   -0.64759E-06  6992   0.155E-02    0.114E-01
DAV:  47    -0.383898211654E+03    0.10047E-04   -0.18482E-05  8424   0.353E-02    0.595E-02
DAV:  48    -0.383898211346E+03    0.30775E-06   -0.57746E-06  5956   0.163E-02
   1 F= -.38389821E+03 E0= -.38388422E+03  d E =-.279757E-01

LuGa2W2, as DFT relaxed it:
Cmcm; a 6.637, b 23.873, c 4.397, α 90.0, β 90.0, γ 90.0
Lu 4c 0.000 0.839 0.250
Lu 4c 0.000 0.662 0.750
Ga 8g 0.704 0.728 0.250
Ga 8g 0.747 0.876 0.750
W 4c 0.000 0.542 0.250
W 8g 0.750 0.951 0.250
W 4c 0.500 0.542 0.250
Lu has 12 or 14 neighbours at 2.89–3.61 Å; Ga has 9 or 10 neighbours at 2.50–3.34 Å; W has 10 or 12 neighbours at 2.56–3.22 Å.

The relaxation of LuGa2W2 on the coarser k-mesh, printed by the script:
step   energy/eV  volume/Å³  force/(eV/Å)  pressure/GPa  cycles
   1  -668.01297    351.053        0.3697        -1.643      26
   2  -668.04643    347.966        0.1311         0.171      17
   3  -668.05078    347.875        0.0259         0.069      17
   4  -668.05113     348.08        0.0142        -0.357      20
   5  -668.05064    347.742        0.0219         0.163      24
   6  -668.05078    347.826        0.0058         0.184      27
   7  -668.05117    348.029        0.0075         0.045      38
   8  -668.05114     348.09        0.0048         0.146      19
   9   -667.9646    352.009        0.3092        -1.734      14
  10  -668.05137      348.2        0.0066        -0.008      15
  11  -668.04164      348.2        0.1342         0.052      41
  12  -668.04437    348.497         0.036        -0.018      14
  13   -668.0448    348.419         0.004         0.166      22
  14  -668.04864    348.419        0.1371        -0.057      29
  15   -668.0507    348.083        0.0499         0.045      15
  16  -668.05125    348.195        0.0227        -0.471      14
  17  -668.04932    347.655         0.081         0.142      14
  18  -668.05083    347.865        0.0125          1.17      17
  19  -668.05115    348.129        0.0244         0.003      28
  20  -668.05113    348.088        0.0051         0.023      28
  21  -668.04167    348.088         0.128         0.095      41
  22  -668.04446    348.496        0.0339         0.075      16
  23  -668.04472    348.569         0.014        -0.338      28
  24  -668.04378    348.122        0.0549        -1.088      17
  25  -667.76489    339.657        0.9297         3.313      17
  26  -668.04083     347.33        0.0888         0.321      17
  27  -668.04289    347.619        0.0478         0.377      75
  28  -668.04146    348.887         0.106        -0.021      14
  29  -668.04454    348.334        0.0341        -0.889      15
  30   -668.0441    347.881        0.0162        -1.858      17
  31  -668.04858    348.569        0.1415        -0.153      28
  32  -668.05057    348.042        0.0559         0.002      14
  33  -668.05108    348.061        0.0061         -0.09      24
  34  -668.05099    347.907          0.01        -1.061      21
  35  -667.80555    337.748        0.3918          5.87      16
  36   -668.0453    346.377        0.0262         0.879      14
  37  -668.04897     347.07        0.0147         0.503      19
  38  -668.05095    347.986        0.0102         0.108      24
  39  -668.05113     348.22        0.0105         -0.46      37
  40  -668.05103     348.04        0.0169         0.206      38
  41  -668.05131    348.194        0.0082         0.182      35
  42  -668.04847    349.373        0.0366         -0.52      17
  43  -668.05124    348.425        0.0052        -0.145      20
  44  -668.05154    348.319        0.0315        -1.547      21
  45  -667.92349    339.718        0.0973         3.925      16
  46  -668.04397    346.179        0.0179          0.84      13
  47   -668.0488    347.012        0.0083         0.863      18
  48  -668.03704    351.358        0.0592        -1.363      17
  49   -668.0511    348.593         0.009        -0.177      17
  50  -668.05146     348.29        0.0055         3.584      13
  51  -668.05117    348.575        0.0097          0.58      24
  52  -668.05132    348.586        0.0062         0.225      29
  53  -668.05148    348.596         0.008         -1.54      21
  54  -668.05139    348.585        0.0033        -0.087      27
  55   -668.0514    348.585        0.0007        -0.251      30
  56  -668.05144    348.584        0.0015        -0.214      27
  57  -668.05132    348.578        0.0078         1.142      24
  58  -668.05143    348.583        0.0004        -0.178      26
  59  -668.05164     348.58        0.0098         8.406      18
  60  -668.05134    348.583        0.0132         1.399      23
  61  -668.05114    348.581        0.0133        -0.271      21
  62  -668.05141    348.583        0.0006        -0.182      28
  63  -668.05142    348.583        0.0011        -0.171      30
  64  -668.05141    348.583        0.0009         -0.14      31
  65  -668.05142    348.583        0.0007        -0.257      30
  66  -668.05165    348.582        0.0134           8.3      17
  67  -668.05138    348.583        0.0022         0.251      23
  68   -668.0496    348.579        0.0718          0.12      16
  69  -668.05142    348.582        0.0035        -0.217      19
  70  -668.05145    348.582        0.0084        -1.044      35
  71  -668.04928    348.574        0.0569        -0.123      22
  72  -668.03994    348.574        0.1283        -0.122      29
  73  -668.04446    348.383        0.0235         0.001      12
  74  -668.04487    348.349        0.0147        -2.625      22
  75  -666.99502    345.335        1.9485         1.253      21
  76  -668.04408    348.265         0.045         0.007      16
  77  -668.04454      348.3        0.0201         0.154      31
  78  -668.04463    348.345        0.0067        -0.026       5

VASP's OSZICAR for LuGa2W2, on the final 8×5×3 k-mesh:
       N       E                     dE             d eps       ncg     rms          rms(c)
DAV:   1    -0.668215090062E+03   -0.66822E+03   -0.96031E+00 21330   0.142E+01    0.108E+02
DAV:   2    -0.668079690784E+03    0.13540E+00   -0.19679E+00 22920   0.796E+00    0.657E+01
DAV:   3    -0.669362178725E+03   -0.12825E+01   -0.58291E+00 21690   0.110E+01    0.894E+00
DAV:   4    -0.667963481989E+03    0.13987E+01   -0.42542E+00 22110   0.668E+00    0.271E+00
DAV:   5    -0.668054644025E+03   -0.91162E-01   -0.43116E-01 24060   0.340E+00    0.478E+00
DAV:   6    -0.668064746555E+03   -0.10103E-01   -0.82507E-02 23820   0.993E-01    0.675E+00
DAV:   7    -0.668059872425E+03    0.48741E-02   -0.22394E-02 26475   0.771E-01    0.568E+00
DAV:   8    -0.668059147403E+03    0.72502E-03   -0.70432E-03 23250   0.520E-01    0.402E+00
DAV:   9    -0.668056923790E+03    0.22236E-02   -0.43032E-03 23535   0.500E-01    0.256E+00
DAV:  10    -0.668057071794E+03   -0.14800E-03   -0.82405E-04 23745   0.902E-02    0.259E+00
DAV:  11    -0.668057100216E+03   -0.28422E-04   -0.22684E-04 25140   0.131E-01    0.261E+00
DAV:  12    -0.668056979463E+03    0.12075E-03   -0.76371E-05 23580   0.869E-02    0.248E+00
DAV:  13    -0.668057009188E+03   -0.29725E-04   -0.11699E-04 19905   0.165E-01    0.239E+00
DAV:  14    -0.668057409593E+03   -0.40041E-03   -0.52756E-04 21750   0.201E-01    0.242E+00
DAV:  15    -0.668056041853E+03    0.13677E-02   -0.10545E-03 23730   0.244E-01    0.139E+00
DAV:  16    -0.668055894115E+03    0.14774E-03   -0.81863E-03 23070   0.116E+00    0.204E+00
DAV:  17    -0.668055995256E+03   -0.10114E-03   -0.27646E-03 24570   0.298E-01    0.188E+00
DAV:  18    -0.668056018745E+03   -0.23489E-04   -0.45554E-04 21540   0.600E-02    0.188E+00
DAV:  19    -0.668055866950E+03    0.15179E-03   -0.46908E-05 20265   0.720E-02    0.178E+00
DAV:  20    -0.668055849038E+03    0.17913E-04   -0.21618E-05 17205   0.152E-02    0.176E+00
DAV:  21    -0.668055816776E+03    0.32261E-04   -0.16512E-06 11205   0.149E-02    0.174E+00
DAV:  22    -0.668055200727E+03    0.61605E-03   -0.10216E-03 22635   0.442E-01    0.151E+00
DAV:  23    -0.668055261840E+03   -0.61113E-04   -0.80978E-04 23415   0.150E-01    0.158E+00
DAV:  24    -0.668055144679E+03    0.11716E-03   -0.17551E-04 24495   0.135E-01    0.126E+00
DAV:  25    -0.668055094685E+03    0.49994E-04   -0.70658E-05 23565   0.443E-02    0.103E+00
DAV:  26    -0.668055024392E+03    0.70293E-04   -0.14481E-04 21765   0.103E-01    0.546E-01
DAV:  27    -0.668054955528E+03    0.68864E-04   -0.10913E-04 22470   0.698E-02    0.201E-01
DAV:  28    -0.668054971426E+03   -0.15898E-04   -0.29233E-05 20145   0.274E-02    0.181E-01
DAV:  29    -0.668054962665E+03    0.87605E-05   -0.70069E-06 12945   0.306E-02    0.178E-01
DAV:  30    -0.668054949678E+03    0.12987E-04   -0.30058E-06  9750   0.234E-02    0.155E-01
DAV:  31    -0.668054934772E+03    0.14906E-04   -0.44965E-06 11925   0.145E-02    0.129E-01
DAV:  32    -0.668054930776E+03    0.39961E-05   -0.29185E-06  9810   0.769E-03
   1 F= -.66805493E+03 E0= -.66804466E+03  d E =-.205462E-01

Ga4W, as DFT relaxed it:
Im-3m; a 5.826, b 5.826, c 5.826, α 90.0, β 90.0, γ 90.0
Ga 8c 0.750 0.250 0.250
W 2a 0.000 0.000 0.000
Ga has 2 neighbours at 2.52 Å; W has 8 neighbours at 2.52 Å.

The relaxation of Ga4W on the coarser k-mesh, printed by the script:
step  energy/eV  volume/Å³  force/(eV/Å)  pressure/GPa  cycles
   1  -97.41823     99.601             0        -0.736      13
   2  -97.41964     98.862             0         0.057      19

VASP's OSZICAR for Ga4W, on the final 8×8×8 k-mesh:
       N       E                     dE             d eps       ncg     rms          rms(c)
DAV:   1    -0.974290473999E+02   -0.97429E+02   -0.21151E+00  3656   0.129E+01    0.379E+01
DAV:   2    -0.973996971338E+02    0.29350E-01   -0.27149E-01  3896   0.586E+00    0.219E+01
DAV:   3    -0.974106485105E+02   -0.10951E-01   -0.56901E-02  4176   0.176E+00    0.504E+00
DAV:   4    -0.974079354185E+02    0.27131E-02   -0.16112E-02  3448   0.144E+00    0.381E+00
DAV:   5    -0.974077207190E+02    0.21470E-03   -0.41160E-03  4264   0.399E-01    0.682E-01
DAV:   6    -0.974074691326E+02    0.25159E-03   -0.73972E-04  3504   0.241E-01    0.480E-01
DAV:   7    -0.974072044926E+02    0.26464E-03   -0.74005E-05  4096   0.581E-02    0.282E-01
DAV:   8    -0.974073479956E+02   -0.14350E-03   -0.55854E-06  2856   0.150E-02    0.495E-02
DAV:   9    -0.974073363801E+02    0.11615E-04   -0.58094E-07  2336   0.541E-03    0.253E-02
DAV:  10    -0.974073229741E+02    0.13406E-04   -0.11981E-07  2128   0.299E-03    0.435E-03
DAV:  11    -0.974073248378E+02   -0.18637E-05   -0.39083E-08  2088   0.208E-03    0.678E-04
DAV:  12    -0.974073242520E+02    0.58575E-06   -0.17427E-08  2040   0.145E-03
   1 F= -.97407324E+02 E0= -.97406709E+02  d E =-.122955E-02

Lu3Ga5, as DFT relaxed it:
Pnma; a 11.147, b 9.480, c 5.883, α 90.0, β 90.0, γ 90.0
Lu 4c 0.074 0.750 0.347
Lu 8d 0.352 0.508 0.391
Ga 8d 0.091 0.052 0.375
Ga 4c 0.253 0.750 0.673
Ga 4c 0.006 0.750 0.871
Ga 4c 0.302 0.750 0.110
Lu has 15 or 17 neighbours at 2.78–4.11 Å; Ga has 6 to 9 neighbours at 2.61–3.25 Å.

The relaxation of Lu3Ga5 on the coarser k-mesh, printed by the script:
step   energy/eV  volume/Å³  force/(eV/Å)  pressure/GPa  cycles
   1  -689.08436    620.977        0.2206         0.292      20
   2  -689.19653    621.442         0.109         0.086      13
   3  -689.22248    622.142        0.0599        -2.049      17
   4  -689.22155    622.142        0.0221        -0.082      23
   5   -689.2268    621.386        0.1099        -0.236      12
   6  -689.22438    620.492        0.0324         0.275      16
   7  -689.22646    621.657        0.0224         2.005      12
   8  -689.10871    637.382        0.1185        -1.989      25
   9  -689.20953    628.822        0.0265        -1.459      19
  10  -689.22324    625.824        0.0172        -0.099      13
  11  -689.22332    625.641        0.0201        -0.134      12
  12  -689.22402    625.505        0.0112        -0.592      14
  13  -689.03609    615.551        0.3098          1.28      16
  14  -689.22493     624.74        0.0266        -0.388      16
  15  -689.22494    624.665        0.0265        -0.303      18
  16  -689.22143    624.453        0.0463        -0.416      12
  17   -689.2263    621.386        0.0187          0.03      18
  18  -689.22796    621.666        0.0125        -0.078      16

VASP's OSZICAR for Lu3Ga5, on the final 6×4×3 k-mesh:
       N       E                     dE             d eps       ncg     rms          rms(c)
DAV:   1    -0.689460575342E+03   -0.68946E+03   -0.15095E+01 22560   0.148E+01    0.130E+01
DAV:   2    -0.689206287843E+03    0.25429E+00   -0.23152E+00 21330   0.104E+01    0.948E+00
DAV:   3    -0.689341142442E+03   -0.13485E+00   -0.14485E+00 22725   0.933E+00    0.797E+00
DAV:   4    -0.689362152443E+03   -0.21010E-01   -0.43815E-01 25125   0.352E+00    0.303E+00
DAV:   5    -0.689312816617E+03    0.49336E-01   -0.27079E-01 21960   0.315E+00    0.249E+00
DAV:   6    -0.689318490009E+03   -0.56734E-02   -0.69281E-02 23505   0.125E+00    0.219E+00
DAV:   7    -0.689317401370E+03    0.10886E-02   -0.25574E-02 22080   0.104E+00    0.377E+00
DAV:   8    -0.689321404687E+03   -0.40033E-02   -0.98932E-03 29850   0.420E-01    0.620E+00
DAV:   9    -0.689319064365E+03    0.23403E-02   -0.16027E-03 22710   0.171E-01    0.489E+00
DAV:  10    -0.689314687372E+03    0.43770E-02   -0.49142E-03 22890   0.353E-01    0.107E+00
DAV:  11    -0.689314448493E+03    0.23888E-03   -0.67968E-04 24570   0.159E-01    0.607E-01
DAV:  12    -0.689314739834E+03   -0.29134E-03   -0.22868E-04 20310   0.699E-02    0.969E-01
DAV:  13    -0.689314441017E+03    0.29882E-03   -0.19988E-04 16485   0.613E-02    0.600E-01
DAV:  14    -0.689314314757E+03    0.12626E-03   -0.11879E-04 20130   0.103E-01    0.372E-01
DAV:  15    -0.689314262787E+03    0.51971E-04   -0.13647E-05 13260   0.221E-02    0.284E-01
DAV:  16    -0.689314173266E+03    0.89520E-04   -0.62304E-05 16245   0.998E-03    0.958E-03
DAV:  17    -0.689314162724E+03    0.10542E-04   -0.47843E-06 11115   0.131E-02    0.331E-02
DAV:  18    -0.689314173663E+03   -0.10939E-04   -0.23709E-06 10185   0.741E-03    0.181E-02
DAV:  19    -0.689314179076E+03   -0.54130E-05   -0.17546E-06 10020   0.584E-03
   1 F= -.68931418E+03 E0= -.68928154E+03  d E =-.652848E-01

The lowest states of the two searches for LuGa2W, in the potential:
group  atoms  Å³/atom  meV/atom
P21/m     16    18.06       0.0
P21/m     16    18.06       0.0
P21/m     24    17.99       5.7
P21/m     24    17.99       5.8
C2/m      32    18.13      26.7
Cm        48    18.08      32.3
P1        64    18.43      39.4
C2/m      64    18.24      45.2
Cmcm      16    18.19      50.9
Pnma      16    18.08      53.9
C2/m      24    18.14      55.1
P1        32    18.18      65.8

The lowest of them:
P21/m; a 6.862, b 4.343, c 9.846, α 90.0, β 100.0, γ 90.0
Lu 2e 0.696 0.250 0.784
Lu 2e 0.197 0.250 0.786
Ga 2e 0.581 0.250 0.315
Ga 2e 0.474 0.250 0.057
Ga 2e 0.076 0.250 0.314
Ga 2e 0.055 0.250 0.057
W 2e 0.379 0.250 0.515
W 2e 0.879 0.250 0.515
Lu has 16 neighbours at 2.92–3.64 Å; Ga has 9 neighbours at 2.50–3.32 Å; W has 10 neighbours at 2.58–3.14 Å.

The lowest states of the two searches for LuGa2W2, in the potential:
group  atoms  Å³/atom  meV/atom
Cmcm      20    17.55       0.0
Cmcm      20    17.55       0.0
C2/m      40    17.56       6.1
C2/m      20    17.57      11.9
C2/m      20    17.58      11.9
Cm        60    17.66      49.0
Immm       5    17.50      58.5
Immm       5    17.50      58.5
Cm        40    17.68      61.7
P1        30    17.73      65.4
Pm        20    17.91      67.1
Imm2      20    17.91      72.2

The lowest of them:
Cmcm; a 6.640, b 24.043, c 4.398, α 90.0, β 90.0, γ 90.0
Lu 4c 0.000 0.838 0.250
Lu 4c 0.000 0.662 0.750
Ga 8g 0.708 0.727 0.250
Ga 8g 0.747 0.877 0.750
W 4c 0.000 0.542 0.250
W 8g 0.750 0.950 0.250
W 4c 0.500 0.542 0.250
Lu has 12 or 16 neighbours at 2.90–3.64 Å; Ga has 9 or 10 neighbours at 2.51–3.32 Å; W has 10 or 12 neighbours at 2.56–3.25 Å.

The lowest states of the two searches for LuGa2W5, in the potential:
group  atoms  Å³/atom  meV/atom
P1        64    17.18       0.0
Cmm2      64    17.17       0.3
Cm        64    17.39       3.5
Pm        64    17.26       6.9
Pm        64    17.16       7.2
Pm        64    17.27       7.9
P1        32    16.96      40.2
P1        32    17.00      51.3
P-1       16    16.93      81.6
Cm        16    16.95      82.6
P1        64    16.95      83.7
P1        32    16.97      84.9

The lowest of them:
P1; a 6.348, b 6.357, c 27.246, α 90.0, β 90.0, γ 90.2
Lu 0.000 0.500 0.375
Lu 0.000 0.000 0.397
Lu 0.998 0.498 0.665
Lu 0.294 0.214 0.603
Lu 0.000 0.501 0.513
Lu 0.500 0.000 0.376
Lu 0.706 0.788 0.603
Lu 0.500 0.000 0.507
Ga 0.999 0.999 0.678
Ga 0.761 0.253 0.588
Ga 0.716 0.291 0.444
Ga 0.762 0.236 0.307
Ga 0.287 0.292 0.444
Ga 0.000 0.000 0.522
Ga 0.236 0.236 0.307
Ga 0.498 0.500 0.679
Ga 0.238 0.747 0.589
Ga 0.284 0.709 0.444
Ga 0.236 0.764 0.307
Ga 0.500 0.500 0.365
Ga 0.497 0.997 0.682
Ga 0.500 0.501 0.523
Ga 0.713 0.709 0.444
Ga 0.762 0.764 0.307
W 0.998 0.000 0.022
W 0.998 0.999 0.906
W 0.998 0.999 0.791
W 0.747 0.252 0.197
W 0.749 0.250 0.081
W 0.748 0.249 0.965
W 0.748 0.249 0.849
W 0.746 0.246 0.736
W 0.999 0.000 0.248
W 0.999 0.000 0.137
W 0.998 0.500 0.022
W 0.998 0.499 0.906
W 0.998 0.499 0.790
W 0.251 0.252 0.197
W 0.249 0.250 0.081
W 0.248 0.249 0.965
W 0.248 0.249 0.849
W 0.250 0.247 0.734
W 0.999 0.500 0.252
W 0.999 0.500 0.138
W 0.498 0.500 0.023
W 0.498 0.499 0.906
W 0.498 0.499 0.791
W 0.251 0.748 0.197
W 0.249 0.750 0.081
W 0.248 0.749 0.965
W 0.248 0.749 0.849
W 0.249 0.750 0.736
W 0.499 0.500 0.257
W 0.499 0.500 0.139
W 0.498 0.000 0.022
W 0.498 0.999 0.906
W 0.498 0.999 0.791
W 0.747 0.748 0.197
W 0.749 0.750 0.081
W 0.748 0.749 0.965
W 0.748 0.749 0.849
W 0.746 0.751 0.734
W 0.499 0.000 0.252
W 0.499 0.000 0.138
Lu has 7 to 14 neighbours at 2.86–4.16 Å; Ga has 6 to 13 neighbours at 2.65–3.44 Å; W has 13 or 14 neighbours at 2.65–3.40 Å.

The lowest states of the two searches for LuGa2W6, in the potential:
group   atoms  Å³/atom  meV/atom
I4/mmm      9    16.63       0.0
P4mm       18    16.78      27.6
Imm2       18    17.10      29.0
Cm         27    16.72      31.8
Cm         27    17.09      32.5
Cm         27    16.62      34.2
Cm         18    16.73      46.1
Cm         18    16.79      50.7
Cm         18    16.73      55.0
P1         54    16.77      58.7
P1         27    16.81      60.0
Cm         18    16.95      61.1

The lowest of them:
I4/mmm; a 3.212, b 3.212, c 29.009, α 90.0, β 90.0, γ 90.0
Lu 2a 0.000 0.000 0.000
Ga 4e 0.500 0.500 0.933
W 4e 0.000 0.000 0.668
W 4e 0.500 0.500 0.724
W 4e 0.000 0.000 0.882
Lu has 14 neighbours at 3.00–3.42 Å; Ga has 9 neighbours at 2.70–3.00 Å; W has 13 or 14 neighbours at 2.70–3.42 Å.

The lowest states of the two searches for LuGa3W3, in the potential:
group  atoms  Å³/atom  meV/atom
P-1       14    16.99       0.0
P1        28    16.94       1.6
C2        14    16.94       5.5
Pm        28    17.00      10.3
Fmm2       7    16.95      10.4
Pnma      28    17.25      13.4
Pnma      28    17.25      13.4
Cm        14    17.21      16.2
P-1       14    17.27      17.1
P-1       28    17.41      18.5
Cmcm      14    16.76      22.3
P1        42    17.37      22.5

The lowest of them:
P-1; a 5.391, b 5.465, c 8.559, α 78.8, β 79.9, γ 76.1
Lu 1f 0.500 0.000 0.500
Lu 1c 0.000 0.500 0.000
Ga 2i 0.950 0.836 0.656
Ga 2i 0.652 0.546 0.350
Ga 2i 0.846 0.964 0.154
W 2i 0.545 0.636 0.852
W 2i 0.129 0.626 0.373
W 2i 0.375 0.893 0.130
Lu has 6 or 20 neighbours at 2.83–3.62 Å; Ga has 9 or 10 neighbours at 2.61–3.29 Å; W has 10 or 11 neighbours at 2.61–3.29 Å.

The lowest states of the two searches for LuGa4W6, in the potential:
group    atoms  Å³/atom  meV/atom
R-3m        11    16.43       0.0
R-3m        11    16.43       0.0
P63/mmc     22    16.43       0.7
C2/m        22    16.43      14.6
C2/m        22    16.43      14.6
Cmcm        22    16.43      29.0
C2/m        11    16.43      29.5
C2/c        22    16.44      29.6
Cm          22    16.76      45.1
Cm          22    16.79      51.3
C2/m        22    16.68      58.5
Cm          22    16.56      66.4

The lowest of them:
R-3m; a 5.437, b 5.437, c 21.175, α 90.0, β 90.0, γ 120.0
Lu 3a 0.000 0.000 0.000
Ga 6c 0.667 0.333 0.001
Ga 6c 0.667 0.333 0.206
W 18h 0.659 0.830 0.227
Lu has 20 neighbours at 2.69–3.53 Å; Ga has 9 or 10 neighbours at 2.66–3.14 Å; W has 11 neighbours at 2.66–2.99 Å.

The lowest states of the two searches for Lu2Ga5W6, in the potential:
group   atoms  Å³/atom  meV/atom
P6/mmm     13    17.41       0.0
P6/mmm     13    17.41       0.0
P1         26    17.47      33.9
P1         26    17.48      35.8
P1         26    17.47      36.8
Cm         26    17.49      38.9
Pm         26    17.46      39.4
P-1        13    17.67      41.8
P-1        13    17.67      41.8
P1         26    17.50      42.6
P1         26    17.50      46.5
P-1        39    17.72      46.9

The lowest of them:
P6/mmm; a 5.411, b 5.411, c 8.929, α 90.0, β 90.0, γ 120.0
Lu 2e 0.000 0.000 0.811
Ga 4h 0.667 0.333 0.751
Ga 1b 0.000 0.000 0.500
W 3g 0.500 0.500 0.500
W 3f 0.500 0.500 0.000
Lu has 14 neighbours at 2.78–3.37 Å; Ga has 8 or 9 neighbours at 2.71–3.17 Å; W has 10 or 12 neighbours at 2.71–3.19 Å.

The lowest states of the two searches for LuGa2, in the potential:
group    atoms  Å³/atom  meV/atom
Imma         6    19.01       0.0
Imma         6    19.01       0.0
Imma         6    18.84      17.5
Imma         6    18.84      17.5
C2/m        24    19.28      31.2
P-1         18    19.20      35.2
I41/amd      6    19.80      45.7
I41/amd      6    19.79      45.7
P21/c       24    19.43      48.1
P21/c       24    19.43      48.1
P1          36    19.39      51.6
C2          18    19.13      54.3

The lowest of them:
Imma; a 4.171, b 6.785, c 8.061, α 90.0, β 90.0, γ 90.0
Lu 4e 0.000 0.750 0.060
Ga 8h 0.000 0.951 0.660
Lu has 16 neighbours at 3.02–4.17 Å; Ga has 10 neighbours at 2.54–3.51 Å.

The lowest states of the two searches for Ga5W2, in the potential:
group   atoms  Å³/atom  meV/atom
C2/c       14    16.58       0.0
C2/c       14    16.58       0.0
C2/c       14    16.63       2.6
C2/c       14    16.63       2.6
Pbcn       28    16.59      14.6
Aea2       14    16.64      16.5
P4/mbm     14    16.00      39.2
P4/mbm     14    16.00      39.2
P1         14    16.09      41.1
P1         14    16.10      41.6
P-1        28    16.52      45.3
Aem2       14    17.02      51.2

The lowest of them:
C2/c; a 12.246, b 4.891, c 9.252, α 90.0, β 123.1, γ 90.0
Ga 8f 0.044 0.245 0.600
Ga 8f 0.780 0.005 0.522
Ga 4e 0.000 0.302 0.250
W 8f 0.689 0.242 0.708
Ga has 2 to 6 neighbours at 2.47–2.87 Å; W has 11 neighbours at 2.55–2.87 Å.

The lowest states of the two searches for GaW, in the potential:
group   atoms  Å³/atom  meV/atom
P4mm       12    15.34       0.0
P4/nmm      4    15.35       4.4
P4/nmm      4    15.35       4.4
P-1        32    16.66       5.6
P4/mmm      8    15.35       8.4
P1         16    16.71       9.1
Amm2        8    16.13       9.4
C2/m        4    16.15      12.5
P1         24    16.70      15.2
Fmm2       12    16.18      16.3
P1         24    16.73      16.4
R-3m       26    15.84      18.2

The lowest of them:
P4mm; a 3.320, b 3.320, c 16.701, α 90.0, β 90.0, γ 90.0
Ga 1a 0.000 0.000 0.752
Ga 1b 0.500 0.500 0.834
Ga 1b 0.500 0.500 0.497
Ga 1a 0.000 0.000 0.083
Ga 1b 0.500 0.500 0.166
Ga 1a 0.000 0.000 0.249
W 1b 0.500 0.500 0.005
W 1a 0.000 0.000 0.583
W 1b 0.500 0.500 0.664
W 1a 0.000 0.000 0.920
W 1b 0.500 0.500 0.327
W 1a 0.000 0.000 0.414
Ga has 9 or 10 neighbours at 2.68–2.85 Å; W has 10 neighbours at 2.68–2.85 Å.
